# Electron–phonon coupling and superconductivity: Sr3Y13Al4, polymorph S6

The DFT runs are in VASP (r²SCAN+rVV10).

Sr3Y13Al4 is treated as an alloy, with no charges.

Electron–phonon coupling of polymorph S6, by frozen phonons in a supercell of 80 atoms (r²SCAN+rVV10, on the modes of the learned potential PET-MAD, with each group's stiffness from DFT; 2 patterns of signs; Gaussians of 0.15 eV in the average over the Fermi surface)
Structure: S6 (P1), 40 atoms
| Quantity | Value | Error bar |
| --- | --- | --- |
| Coupling λ | 0.48 | ±0.05 |
| Logarithmic mean phonon (K) | 121 | ±18, from the smaller cell |
| Sommerfeld coefficient, with the factor 1 + λ (mJ/(K² mol of atoms)) | 3.89 | ±0.14 |

Superconducting temperature by Allen and Dynes's formula (K)
| Coulomb repulsion μ*, a setting | At λ = 0.48 | At λ = 0.43 | At λ = 0.53 |
| --- | --- | --- | --- |
| 0 | 4.3 | 3.3 | 5.3 |
| 0.1 | 1.3 | 0.77 | 1.9 |
| 0.13 | 0.75 | 0.38 | 1.2 |
| 0.16 | 0.37 | 0.15 | 0.72 |

By group of phonons
| Frequency (THz) | Modes | Part of λ | DFT's stiffness over PET-MAD's |
| --- | --- | --- | --- |
| 0.9 | 11 | 0.059 ± 0.007 | 0.84 |
| 1.7 | 26 | 0.097 ± 0.013 | 0.86 |
| 2.7 | 68 | 0.166 ± 0.002 | 0.95 |
| 3.9 | 82 | 0.125 ± 0.008 | 1.02 |
| 7.0 | 48 | 0.036 ± 0.002 | 1.05 |

Against the smearing. λ and the Sommerfeld coefficient take the density of states at 0.05 eV, 1.114 per eV and atom, the narrowest width that agrees within a tenth with the 1.113 of the carriers' calculation, which interpolates the bands and smears them as at 300 K. Their difference is taken as its error, which that choice keeps under a tenth.
| Gaussians' width (eV) | States per eV and atom at the Fermi level | λ in 80 atoms, at a fixed density of states | λ in 40 atoms, at a fixed density of states |
| --- | --- | --- | --- |
| 0.05 | 1.1138 | 0.508 | 0.432 |
| 0.1 | 1.1173 | 0.492 | 0.438 |
| 0.15 | 1.1041 | 0.482 | 0.440 |
| 0.2 | 1.0944 | 0.479 | 0.444 |
| 0.3 | 1.0805 | 0.480 | 0.454 |

Sources of the error bar on λ
| Sampling | Difference from the smaller cell, its sampling included | Gaussians' width in the average | In the density of states | In quadrature |
| --- | --- | --- | --- | --- |
| 0.017 | 0.042 | 0.025 | 0.000 | 0.052 |

Limits
The main supercell holds 2 of the phonons' wave vectors, and the smaller one Γ alone. In the smaller one, pairs of different states have 92% of the weight, against 97% in the main one, and the states' own shifts stand in for the rest.
The Coulomb repulsion μ* wasn't calculated, so the temperature is given for several settings, and always with the same mean phonon.
Every mode takes its group's mean correction to the stiffness, though the coupling itself softens the modes that couple most. Using the mean therefore tends to underestimate λ, which no bar covers.
The theory is isotropic and harmonic. Spin polarisation, spin fluctuations and spin–orbit coupling are left out, and no bar covers those or the functional's error.
Relaxed in PET-MAD the atoms moved by up to 0.20 Å, so its curvatures were taken at DFT's positions.
Modes that are imaginary or under 0.25 THz in PET-MAD, which need not be so in DFT, are left out: 2 of the supercell's 237.

Wall time and hardware
Phonons by finite displacements in PET-MAD, supercells of 80 and 40 atoms: 106 s of wall time on 16 virtual x86-64 CPUs (AMD EPYC), loading included
VASP, r²SCAN+rVV10, 40 atoms on 52 wave vectors: 2977 s of wall time on 60 virtual x86-64 CPUs
VASP, r²SCAN+rVV10, displaced supercell of 80 atoms on 4 wave vectors: a median of 1716 s of wall time each over 20 runs, on 60 virtual x86-64 CPUs
VASP, r²SCAN+rVV10, displaced supercell of 40 atoms on 7 wave vectors: a median of 454 s of wall time each over 30 runs, on 60 virtual x86-64 CPUs
